# The study of a defect in HSE06 for S134: LiPa2Cr6CuO24

Its self-consistent runs, the preliminary ones and those for corrections included. Energies and band edges depend on the cutoff and k-points, and different programs and functionals share no zero. A gap that is reported also takes in k-points off these meshes
| Program | Functional | Cutoff (eV) | Cell | Å³/atom | k-points | Energy (eV) | Band edges on its mesh (eV) | Pressure (GPa) | Largest force (eV/Å) |
| --- | --- | --- | --- | --- | --- | --- | --- | --- | --- |
| Our DFT code | r2scan+rvv10 | 500 | Li1Cu1Cr6Pa2O24 | 13.186 | 14 | −68084.57163 | 6.1695 6.8766 | −0.114 | 0.0645 |
| Our DFT code | r2scan+rvv10 | 500 | Li1Cu1Cr6Pa2O24 | 13.194 | 23 | −68084.57352 | 6.1719 6.8744 | 0.001 | 0.0071 |
| Our DFT code | r2scan+rvv10 | 500 | Li1Cu1Cr6Pa2O24 | 13.194 | 52 | −68084.57356 | 6.1796 6.8694 | 0.001 | 0.0071 |
| Our DFT code | r2scan+rvv10 | 500 | Li1Cu1Cr6Pa2O24 | 13.194 | 50 | −68084.57362 | 6.1710 6.8694 | 0.001 | 0.0071 |
| Our DFT code | r2scan (the frozen core as stored) | 500 | Li1Cu1Cr6Pa2O24 | 13.194 | 14 | −68104.86591 | 6.1786 6.8822 | 1.003 | 0.0647 |
| Our DFT code | r2scan (the frozen core as stored) | 500 | Li1Cu1Cr6Pa2O24 | 13.194 | 50 | −68104.86599 | 6.1819 6.8819 | 1.003 | 0.0647 |
| Our DFT code | r2scan (the frozen core as stored) | 500 | Li1Cu1Cr6Pa2O24 | 13.194 | 50 | −68104.86599 | 6.1819 6.8819 |  |  |
| Our DFT code | hse06 (the frozen core as stored) | 500 | Li1Cu1Cr6Pa2O24 | 13.194 | 10 | −68000.86735 | 5.8408 7.2491 |  |  |
| Our DFT code | r2scan (the frozen core as stored) | 500 | Li1Cu1Cr6Pa2O24 | 13.194 | 23 | −68104.86589 | 6.1828 6.8872 | 1.004 | 0.0647 |
| VASP | r2scan | 420 | Li1Cu1Cr6Pa2O24 | 13.194 | 23 | −475.36377 |  | −1.586 | 0.2075 |
| VASP | r2scan+rvv10 | 420 | Li1Cu1Cr6Pa2O24 | 13.194 | 23 | −467.40699 |  | −2.562 | 0.2610 |
| Our DFT code | r2scan | 500 | Li1Cu1Cr6Pa2O24 | 13.194 | 14 | −68104.83245 | 6.1790 6.8819 | 1.029 | 0.0580 |
| Our DFT code | r2scan | 500 | Li1Cu1Cr6Pa2O24 | 13.194 | 50 | −68104.83253 | 6.1823 6.8814 | 1.029 | 0.0580 |
| Our DFT code | r2scan | 500 | Li1Cu1Cr6Pa2O24 | 13.194 | 31 | −68104.83243 | 6.1755 6.8869 |  |  |
| Our DFT code | r2scan | 500 | Li1Cu1Cr6Pa2O24 | 13.194 | 50 | −68104.83253 | 6.1823 6.8814 |  |  |

Its other runs
| Program | Run | Functional | Cutoff or basis | Atoms | k-mesh | Charge | Energy (eV) | Levels round the gap (eV) |
| --- | --- | --- | --- | --- | --- | --- | --- | --- |
| VASP | supercell | pbesol | 300 eV | 68 | one point |  | −557.34387 | 3.216 3.315 3.992 4.082 |
| VASP | supercell | pbesol | 300 eV | 68 | one point |  | −557.11553 | 3.382 3.528 4.111 4.185 |
| VASP | supercell | pbesol | 300 eV | 68 | one point | +2 | −563.84788 | 2.599 3.113 3.190 4.027 |
| VASP | supercell | pbesol | 300 eV | 68 | one point | +2 | −563.84866 | 2.604 3.109 3.183 4.027 |
| VASP | supercell | pbesol | 300 eV | 68 | one point | +2 | −563.84911 | 2.602 3.121 3.197 4.031 |
| VASP | supercell | pbesol | 300 eV | 68 | one point | -2 | −548.74383 | 3.628 4.258 4.306 4.319 |
| VASP | supercell | pbesol | 300 eV | 68 | one point | -2 | −548.74596 | 3.639 4.257 4.305 4.321 |
| VASP | supercell | pbesol | 300 eV | 68 | one point | -2 | −548.73950 | 3.622 4.255 4.306 4.319 |
| VASP | supercell | pbesol | 300 eV | 68 | one point | -2 | −548.74357 | 3.633 4.256 4.306 4.317 |
| VASP | supercell | pbesol | 300 eV | 68 | one point | -2 | −548.74395 | 3.634 4.255 4.304 4.317 |
| VASP | supercell | pbesol | 300 eV | 68 | one point | -1 | −553.00641 | 3.580 4.111 4.198 4.219; 3.427 3.577 4.255 4.292 |
| VASP | supercell | pbesol | 300 eV | 68 | one point | -1 | −553.00722 | 3.583 4.110 4.200 4.219; 3.431 3.580 4.253 4.297 |
| VASP | supercell | pbesol | 300 eV | 68 | one point | +1 | −560.65331 | 3.129 3.256 4.058 4.112; 2.973 3.381 3.514 4.072 |
| VASP | supercell | pbesol | 300 eV | 68 | one point | +1 | −560.65075 | 3.118 3.241 4.060 4.115; 2.974 3.380 3.502 4.072 |
| VASP | supercell | r2scan+rvv10 | 420 eV | 68 | one point |  | −934.83475 | 2.873 2.962 3.700 3.774 |
| VASP | supercell | r2scan+rvv10 | 420 eV | 68 | one point |  | −940.39342 | 3.038 3.174 3.814 3.883 |
| VASP | supercell | r2scan+rvv10 | 420 eV | 68 | one point | +2 | −946.36426 | 2.179 2.704 2.772 3.732 |
| VASP | supercell | r2scan+rvv10 | 420 eV | 68 | one point | +1 | −943.69128 | 2.440 2.910 3.768 3.826; 2.792 3.121 3.322 3.766 |
| VASP | supercell distorted for a carrier | pbesol | 300 eV | 68 | one point |  | −557.05907 | 3.368 3.662 4.117 4.167 |
| VASP | supercell distorted for a carrier | pbesol | 300 eV | 68 | one point |  | −557.04985 | 3.371 3.672 4.119 4.172 |
| VASP | supercell distorted for a carrier | pbesol | 300 eV | 68 | one point |  | −557.07053 | 3.375 3.654 4.120 4.174 |
| VASP | supercell distorted for a carrier | pbesol | 300 eV | 68 | one point |  | −557.06431 | 3.371 3.655 4.115 4.169 |
| VASP | supercell distorted for a carrier | pbesol | 300 eV | 68 | one point |  | −557.06353 | 3.378 3.657 4.118 4.173 |
| VASP | supercell distorted for a carrier | r2scan+rvv10 | 420 eV | 68 | one point |  | −940.34303 | 3.011 3.313 3.813 3.861 |
| VASP | supercell | pbesol | 300 eV | 68 | one point |  | −557.11795 | 3.402 3.552 4.113 4.184 |
| VASP | supercell | hse06 | 420 eV | 68 | one point | +1 | −675.05726 | 1.253 3.005 3.968 4.163; 1.039 3.006 3.979 4.132 |
| VASP | supercell | hse06 | 420 eV | 68 | one point |  | −672.52444 | 2.592 2.654 4.104 4.207 |
| VASP | supercell | hse06 | 420 eV | 68 | one point |  | −671.14607 | 2.740 2.912 4.187 4.286 |
| VASP | supercell | hse06 | 420 eV | 68 | one point | +1 | −675.02852 | 0.988 1.215 4.190 4.225; 2.962 3.072 3.929 3.955 |
